# Excerpts of the DFT runs: V2CrGeF20

Calculated with VASP (r²SCAN+rVV10).

The nominal charges in V2CrGeF20 are V +5, Cr +6, Ge +4 and F -1.

VASP, the last line of OSZICAR for every state that had DFT:
polymorph S492, state S492, 24 atoms: 1 F= -.18126638E+03 E0= -.18126638E+03  d E =-.194821E-23
    E0 / atoms = -181.26638 / 24 = -7.55277 eV
polymorph F1, state F1-1, 48 atoms: 1 F= -.36127830E+03 E0= -.36127830E+03  d E =-.144779E-62  mag=     2.0001
    E0 / atoms = -361.27830 / 48 = -7.52663 eV
polymorph F1, state F1-10, 48 atoms: 1 F= -.36123211E+03 E0= -.36123211E+03  d E =-.653603E-18  mag=     1.9994
    E0 / atoms = -361.23211 / 48 = -7.52567 eV
polymorph F2, state F2-1, 48 atoms: 1 F= -.36112508E+03 E0= -.36112508E+03  d E =-.417012E-48  mag=     2.0003
    E0 / atoms = -361.12508 / 48 = -7.52344 eV
polymorph F2, state F2-9, 48 atoms: 1 F= -.36111014E+03 E0= -.36111014E+03  d E =-.209658E-45  mag=     1.9997
    E0 / atoms = -361.11014 / 48 = -7.52313 eV
polymorph F2-16, state F2-16, 48 atoms: 1 F= -.36110701E+03 E0= -.36110701E+03  d E =-.653349E-14  mag=     2.0000
    E0 / atoms = -361.10701 / 48 = -7.52306 eV
polymorph F3, state F3-1, 48 atoms: 1 F= -.36108390E+03 E0= -.36108390E+03  d E =-.140603E-57  mag=     1.9996
    E0 / atoms = -361.08390 / 48 = -7.52258 eV
polymorph F3, state F3-3, 48 atoms: 1 F= -.36107797E+03 E0= -.36107797E+03  d E =-.125596E-24  mag=     1.9993
    E0 / atoms = -361.07797 / 48 = -7.52246 eV
polymorph F3, state F3-8, 48 atoms: 1 F= -.36107511E+03 E0= -.36107511E+03  d E =-.190366E-55  mag=     1.9997
    E0 / atoms = -361.07511 / 48 = -7.52240 eV
polymorph F1-16, state F1-16, 48 atoms: 1 F= -.36095025E+03 E0= -.36095025E+03  d E =-.129453E-20  mag=     1.9998
    E0 / atoms = -360.95025 / 48 = -7.51980 eV
polymorph F1, state F1-30, 48 atoms: 1 F= -.36088815E+03 E0= -.36088815E+03  d E =-.680705E-11  mag=     2.0015
    E0 / atoms = -360.88815 / 48 = -7.51850 eV
polymorph S168, state S168, 48 atoms: 1 F= -.36081618E+03 E0= -.36081618E+03  d E =-.101107E-14  mag=     2.0000
    E0 / atoms = -360.81618 / 48 = -7.51700 eV
polymorph F3, state F3-45, 48 atoms: 1 F= -.36078706E+03 E0= -.36078706E+03  d E =-.581716E-15  mag=     2.0000
    E0 / atoms = -360.78706 / 48 = -7.51640 eV
polymorph F3-16, state F3-16, 48 atoms: 1 F= -.36078552E+03 E0= -.36078552E+03  d E =-.233564E-17  mag=     1.9993
    E0 / atoms = -360.78552 / 48 = -7.51637 eV
polymorph S232, state S232, 48 atoms: 1 F= -.36077347E+03 E0= -.36077347E+03  d E =-.139430E-19  mag=     2.0000
    E0 / atoms = -360.77347 / 48 = -7.51611 eV
polymorph F2, state F2-27, 48 atoms: 1 F= -.36070706E+03 E0= -.36070706E+03  d E =-.234795E-18  mag=     2.0010
    E0 / atoms = -360.70706 / 48 = -7.51473 eV
polymorph F2, state F2-58, 48 atoms: 1 F= -.36067738E+03 E0= -.36067738E+03  d E =-.282869E-18  mag=     2.0000
    E0 / atoms = -360.67738 / 48 = -7.51411 eV
polymorph F1, state F1-69, 48 atoms: 1 F= -.36062514E+03 E0= -.36062514E+03  d E =-.182153E-06  mag=     2.0000
    E0 / atoms = -360.62514 / 48 = -7.51302 eV
polymorph F1, state F1-SQS, 48 atoms: 1 F= -.36041738E+03 E0= -.36041738E+03  d E =-.202995E-25  mag=     1.9981
    E0 / atoms = -360.41738 / 48 = -7.50870 eV
polymorph S339, state S339, 48 atoms: 1 F= -.36039361E+03 E0= -.36039361E+03  d E =-.196283E-36  mag=     1.9993
    E0 / atoms = -360.39361 / 48 = -7.50820 eV
polymorph S411, state S411, 24 atoms: 1 F= -.17975141E+03 E0= -.17975141E+03  d E =-.155107E-49  mag=     2.0000
    E0 / atoms = -179.75141 / 24 = -7.48964 eV
polymorph S559, state S515, 24 atoms: 1 F= -.17962085E+03 E0= -.17962085E+03  d E =-.636745E-69  mag=     2.0000
    E0 / atoms = -179.62085 / 24 = -7.48420 eV
polymorph S488, state S488, 48 atoms: 1 F= -.35884414E+03 E0= -.35884414E+03  d E =-.248234E-21  mag=     4.0000
    E0 / atoms = -358.84414 / 48 = -7.47592 eV
polymorph S533, state S533, 48 atoms: 1 F= -.35880270E+03 E0= -.35880270E+03  d E =-.245092E-27  mag=     4.0000
    E0 / atoms = -358.80270 / 48 = -7.47506 eV
polymorph S580, state S580, 48 atoms: 1 F= -.35873796E+03 E0= -.35873796E+03  d E =-.459071E-19  mag=     4.0000
    E0 / atoms = -358.73796 / 48 = -7.47371 eV
polymorph S609, state S609, 24 atoms: 1 F= -.17933272E+03 E0= -.17933272E+03  d E =-.505257E-67  mag=     1.9999
    E0 / atoms = -179.33272 / 24 = -7.47220 eV
polymorph S659, state S659, 24 atoms: 1 F= -.17931805E+03 E0= -.17931805E+03  d E =-.532493E-11  mag=     2.0000
    E0 / atoms = -179.31805 / 24 = -7.47159 eV
polymorph S639, state S639, 24 atoms: 1 F= -.17930340E+03 E0= -.17930340E+03  d E =-.153590E-52  mag=     2.0000
    E0 / atoms = -179.30340 / 24 = -7.47098 eV

VASP's OSZICAR for state S492:
       N       E                     dE             d eps       ncg     rms          rms(c)
DAV:   1    -0.181636595244E+03   -0.18164E+03   -0.38944E+00 12012   0.311E+01    0.528E+00
DAV:   2    -0.182191679863E+03   -0.55508E+00   -0.18623E+00 11924   0.353E+01    0.841E+00
DAV:   3    -0.181276166823E+03    0.91551E+00   -0.53092E-01 11568   0.202E+01    0.142E+00
DAV:   4    -0.181275851944E+03    0.31488E-03   -0.10093E-01 12824   0.422E+00    0.919E-01
DAV:   5    -0.181270913268E+03    0.49387E-02   -0.25218E-02 12832   0.319E+00    0.577E-01
DAV:   6    -0.181267639815E+03    0.32735E-02   -0.73520E-03 12976   0.141E+00    0.216E-01
DAV:   7    -0.181266992119E+03    0.64770E-03   -0.14380E-03 11280   0.540E-01    0.114E-01
DAV:   8    -0.181266530102E+03    0.46202E-03   -0.90522E-04 12288   0.375E-01    0.485E-02
DAV:   9    -0.181266438674E+03    0.91428E-04   -0.47676E-04 12456   0.224E-01    0.825E-02
DAV:  10    -0.181266430265E+03    0.84090E-05   -0.14948E-04 10032   0.989E-02    0.795E-02
DAV:  11    -0.181266401551E+03    0.28715E-04   -0.57639E-06  4416   0.810E-02    0.379E-02
DAV:  12    -0.181266373354E+03    0.28197E-04   -0.99835E-05  9568   0.159E-01    0.490E-02
DAV:  13    -0.181266381351E+03   -0.79970E-05   -0.80603E-05  9400   0.602E-02    0.290E-02
DAV:  14    -0.181266381568E+03   -0.21733E-06   -0.24574E-06  4368   0.268E-02
   1 F= -.18126638E+03 E0= -.18126638E+03  d E =-.194821E-23

VASP's OUTCAR for state S492, positions and forces, with the atoms in the order F F F F F F F F F F F F F F F F F F F F V V Cr Ge:
 POSITION                                       TOTAL-FORCE (eV/Angst)
 -----------------------------------------------------------------------------------
      3.34182      0.26538      1.60211        -0.009132      0.017138     -0.020440
      1.19251      3.10382      9.95673         0.009132     -0.017138      0.020440
      3.59942      2.43829     10.85804        -0.005907      0.003228      0.022721
      0.93491      0.93091      0.70081         0.005907     -0.003228     -0.022721
      2.83501     -0.38765     10.92314        -0.001970     -0.019376     -0.000873
      1.69932      3.75685      0.63571         0.001970      0.019376      0.000873
      2.98285      2.80465      6.21861         0.003221     -0.009904      0.005828
      1.55148      0.56455      5.34024        -0.003221      0.009904     -0.005828
      3.71789     -0.05890      6.27909         0.005186     -0.005073     -0.002840
      0.81644      3.42809      5.27976        -0.005186      0.005073      0.002840
      2.87737      4.14954      4.18657         0.004768     -0.004802      0.004154
      1.65696     -0.78034      7.37228        -0.004768      0.004802     -0.004154
      0.40846      0.76492      9.99483         0.000952     -0.008444     -0.025277
      4.12587      2.60428      1.56402        -0.000952      0.008444      0.025277
      0.59593      1.83404      7.70517         0.002566      0.014399      0.006326
      3.93840      1.53516      3.85368        -0.002566     -0.014399     -0.006326
      3.96123      3.65242      8.71037         0.007437     -0.007755      0.029561
      0.57310     -0.28322      2.84848        -0.007437      0.007755     -0.029561
      3.09368      1.24075      8.64422         0.006377      0.020107     -0.009152
      1.44065      2.12845      2.91463        -0.006377     -0.020107      0.009152
      0.04042      1.31060      2.42458         0.003203      0.033525      0.011541
      4.49391      2.05860      9.13427        -0.003203     -0.033525     -0.011541
      2.30742     -0.92446      5.78218        -0.000000     -0.000000     -0.000000
      2.40285      0.00307      0.00299        -0.000000      0.000000      0.000000
 -----------------------------------------------------------------------------------
    total drift:                                0.000000     -0.000000      0.000000
